# Local structure and the atoms' vibrations: Ba5VSe4N2, polymorph S4

The nominal charges in Ba5VSe4N2 are Ba +2, V +4, Se -2 and N -3.

Local structure and the atoms' vibrations of polymorph S4: near contacts, from the learned potential's harmonic phonons
| Pair | Contacts in the primitive cell | Mean length (Å) | Static variance (Å²) | Thermal σ² at 20 K (Å²) | At 300 K | Range of lengths (Å) | Range of σ² at 300 K |
| --- | --- | --- | --- | --- | --- | --- | --- |
| V–N | 12 | 1.847 | 0.0072 | 0.0029 | 0.0039 | 1.734 to 1.939 | 0.0021 to 0.0056 |
| Ba–N from 2.75 Å | 24 | 2.880 | 0.0175 | 0.0058 | 0.0171 | 2.745 to 3.134 | 0.0106 to 0.0328 |
| Ba–N from 3.35 Å | 4 | 3.346 | 0.0000 | 0.0069 | 0.0237 | 3.346 to 3.347 | 0.0237 to 0.0238 |
| V–Se | 4 | 2.606 | 0.0000 | 0.0025 | 0.0062 | 2.606 to 2.606 | 0.0062 to 0.0062 |
| Ba–V from 3.15 Å | 4 | 3.145 | 0.0000 | 0.0020 | 0.0051 | 3.145 to 3.145 | 0.0051 to 0.0051 |
| Ba–V from 3.37 Å | 16 | 3.532 | 0.0165 | 0.0029 | 0.0120 | 3.368 to 3.729 | 0.0091 to 0.0169 |
| Ba–Se | 96 | 3.286 | 0.0111 | 0.0030 | 0.0124 | 3.140 to 3.638 | 0.0067 to 0.0303 |

The atoms' vibrations in S4, where β is the reduced partition function ratio for a nominal isotope one unit heavier than the element's mean mass
| Element | Kinetic energy at 300 K (meV) | Mean force constant (N/m) | 1000 ln β per mass unit at 300 K | At 600 K |
| --- | --- | --- | --- | --- |
| N | 51.02 | 154 | 31.56 | 8.64 |
| V | 47.40 | 389 | 6.42 | 1.74 |
| Se | 39.89 | 70 | 0.54 | 0.14 |
| Ba | 39.48 | 77 | 0.20 | 0.05 |

Limits and warnings
The motion is harmonic, so the peaks are symmetric. These values have no error bar of their own.
The potential has no spins, so magnetic order, its heat capacity and its coupling to the lattice are left out.
For N in S4 43% of the rms force isn't harmonic at 600 K, so that element's motion is rough from there.
No separate long-range electric term is added to the phonons, so the splitting of longitudinal from transverse optical modes is missing at Γ and rough near it.

Wall time and hardware
The phonons, the pair distributions and the neutron spectra together, in the learned potential, for S4 (48 atoms in the cell): 41 s on one H100 and 20 CPU cores, both shared with up to five other calculations.
